# A shear to the peak of the stress for S10: Rb9Ca5Sn4H27

Its self-consistent runs, the preliminary ones and those for corrections included. Energies and band edges depend on the cutoff and k-points, and different programs and functionals share no zero. A gap that is reported also takes in k-points off these meshes
| Program | Functional | Cutoff (eV) | Cell | Å³/atom | k-points | Energy (eV) | Band edges on its mesh (eV) | Pressure (GPa) | Largest force (eV/Å) |
| --- | --- | --- | --- | --- | --- | --- | --- | --- | --- |
| Our DFT code | r2scan+rvv10 | 500 | Rb9Ca5Sn4H27 | 19.800 | 10 | −63183.04075 | 3.5374 5.4848 | −0.000 | 0.0010 |
| Our DFT code | r2scan+rvv10 | 500 | Rb9Ca5Sn4H27 | 19.800 | 26 | −63183.04087 | 3.5374 5.4848 | −0.000 | 0.0011 |
| Our DFT code | r2scan+rvv10 | 500 | Rb9Ca5Sn4H27 | 19.800 | 13 | −63183.03829 | 3.5371 5.4878 | 0.005 | 0.0006 |
| Our DFT code | r2scan+rvv10 | 500 | Rb9Ca5Sn4H27 | 19.998 | 13 | −63183.03185 | 3.4535 5.4317 | −0.149 | 0.0004 |
| Our DFT code | r2scan+rvv10 | 500 | Rb9Ca5Sn4H27 | 19.998 | 13 | −63183.03142 | 3.4741 5.4172 | −0.148 | 0.0008 |
| Our DFT code | r2scan+rvv10 | 500 | Rb9Ca5Sn4H27 | 19.998 | 13 | −63183.03267 | 3.4568 5.4335 | −0.106 | 0.0004 |
| Our DFT code | r2scan+rvv10 | 500 | Rb9Ca5Sn4H27 | 19.800 | 13 | −63183.03484 | 3.5450 5.4872 | 0.027 | 0.0007 |
| Our DFT code | r2scan+rvv10 | 500 | Rb9Ca5Sn4H27 | 19.800 | 13 | −63183.03629 | 3.5393 5.4917 | 0.006 | 0.0008 |
| Our DFT code | r2scan+rvv10 | 500 | Rb9Ca5Sn4H27 | 19.798 | 13 | −63183.03844 | 3.5375 5.4871 | −0.000 | 0.0007 |
| Our DFT code | r2scan+rvv10 | 500 | Rb9Ca5Sn4H27 | 19.793 | 13 | −63183.01761 | 3.5496 5.4785 | 0.016 | 0.0019 |
| Our DFT code | r2scan+rvv10 | 500 | Rb9Ca5Sn4H27 | 19.741 | 13 | −63183.02620 | 3.5816 5.4810 | −0.000 | 0.0005 |
| Our DFT code | r2scan+rvv10 | 500 | Rb9Ca5Sn4H27 | 19.734 | 13 | −63183.02638 | 3.5869 5.4835 | −0.000 | 0.0007 |
| Our DFT code | r2scan+rvv10 | 500 | Rb9Ca5Sn4H27 | 19.797 | 13 | −63183.03153 | 3.5383 5.4874 | 0.002 | 0.0008 |
| Our DFT code | r2scan+rvv10 | 500 | Rb9Ca5Sn4H27 | 19.795 | 13 | −63183.03164 | 3.5397 5.4858 | −0.000 | 0.0010 |
| Our DFT code | r2scan+rvv10 | 500 | Rb9Ca5Sn4H27 | 19.787 | 13 | −63183.03268 | 3.5496 5.4757 | 0.010 | 0.0002 |
| Our DFT code | r2scan+rvv10 | 500 | Rb9Ca5Sn4H27 | 19.613 | 13 | −63183.00391 | 3.6535 5.4989 | 0.039 | 0.0006 |
| Our DFT code | r2scan+rvv10 | 500 | Rb9Ca5Sn4H27 | 19.768 | 13 | −63183.03571 | 3.5657 5.4696 | −0.003 | 0.0004 |
| Our DFT code | r2scan+rvv10 | 500 | Rb9Ca5Sn4H27 | 19.757 | 13 | −63183.03584 | 3.5704 5.4715 | −0.001 | 0.0004 |
| Our DFT code | r2scan+rvv10 | 500 | Rb9Ca5Sn4H27 | 19.799 | 13 | −63183.04024 | 3.5373 5.4862 | −0.000 | 0.0007 |
| Our DFT code | r2scan+rvv10 | 500 | Rb9Ca5Sn4H27 | 19.797 | 13 | −63183.03548 | 3.5380 5.4877 | 0.001 | 0.0013 |
